# Inelastic neutron scattering: Cs6KTlZn6Au4Cl24, polymorph S15

The nominal charges in Cs6KTlZn6Au4Cl24 are Cs +1, K +1, Tl +1, Zn +2, Au +1 and Cl -1.

Inelastic neutron scattering of polymorph S15: peaks of a powder's coherent one-phonon spectrum at 20 K, from the learned potential's phonons, averaged over Q from 2 to 10 1/Å
A peak is a bin, 0.57 meV wide, that stands over three combined standard errors above the dip between it and any higher one. The search starts after the first bin that lies wholly above 0.1 THz, and at most the ten highest are listed.
| Energy (meV) | THz | S (fm² per meV and atom) | Standard error of S over ten batches of directions |
| --- | --- | --- | --- |
| 2.0 | 0.48 | 1.1256 | ±0.0228 |
| 8.8 | 2.13 | 0.6245 | ±0.0080 |
| 10.5 | 2.54 | 0.5007 | ±0.0062 |
| 13.3 | 3.22 | 0.3574 | ±0.0046 |
| 16.2 | 3.91 | 0.3832 | ±0.0027 |
| 19.0 | 4.60 | 0.1433 | ±0.0016 |
| 33.2 | 8.03 | 0.1638 | ±0.0029 |
| 36.0 | 8.71 | 0.1127 | ±0.0016 |
| 37.7 | 9.12 | 0.1452 | ±0.0023 |
| 40.6 | 9.81 | 0.0863 | ±0.0014 |

Limits and warnings
The bars cover the sampling alone. Incoherent scattering, absorption, scattering by several phonons and the modes' widths are left out, as is which Q and E an instrument can reach.
In S15 41% of the rms force at 300 K isn't harmonic, so its values at that temperature and above are rough.
No separate long-range electric term is added to the phonons, so the splitting of longitudinal from transverse optical modes is missing at Γ and rough near it.

Wall time and hardware
The phonons, the pair distributions and the neutron spectra together, in the learned potential, for S15 (42 atoms in the cell): 21 s on one H100 and 20 CPU cores, both shared with up to five other calculations.
